# More states and competing phases in DFT: VBSO3

DFT here is VASP in r²SCAN+rVV10.

VSO5, as DFT relaxed it:
Pnma; a 7.225, b 6.272, c 7.058, α 90.0, β 90.0, γ 90.0
V 4c 0.340 0.750 0.263
S 4c 0.377 0.250 0.364
O 4c 0.210 0.250 0.485
O 4c 0.548 0.250 0.479
O 8d 0.876 0.063 0.261
O 4c 0.125 0.750 0.323
V has 6 O at 1.61–2.15 Å; S–O contacts of 1.47–1.48 Å.

The relaxation of VSO5 on the coarser k-mesh, printed by the script:
step   energy/eV  volume/Å³  force/(eV/Å)  pressure/GPa  cycles
   1  -264.94642    326.403        0.5583        -0.955      19
   2  -264.97077    319.946        0.5596          0.12      11
   3   -265.0026    319.514        0.0894         0.013      12
   4  -265.00341    319.869        0.0141        -0.014      12

VASP's OSZICAR for VSO5, on the final 4×4×3 k-mesh:
       N       E                     dE             d eps       ncg     rms          rms(c)
DAV:   1     0.475926899286E+04    0.47593E+04   -0.93609E+04 10384   0.191E+03
DAV:   2     0.664143233056E+03   -0.40951E+04   -0.39033E+04 13200   0.106E+03
DAV:   3    -0.227231674742E+03   -0.89137E+03   -0.81916E+03 17392   0.500E+02
DAV:   4    -0.375425002341E+03   -0.14819E+03   -0.14361E+03 18704   0.286E+02
DAV:   5    -0.391014886366E+03   -0.15590E+02   -0.15224E+02 18312   0.744E+01
DAV:   6    -0.393096165200E+03   -0.20813E+01   -0.19991E+01 18592   0.332E+01    0.499E+01
DAV:   7    -0.272450445444E+03    0.12065E+03   -0.64258E+01 17664   0.767E+01    0.294E+01
DAV:   8    -0.267343294544E+03    0.51072E+01   -0.72730E+01 18488   0.792E+01    0.254E+01
DAV:   9    -0.265013465188E+03    0.23298E+01   -0.10210E+01 17776   0.559E+01    0.180E+01
DAV:  10    -0.265143656658E+03   -0.13019E+00   -0.18237E+00 18888   0.193E+01    0.142E+01
DAV:  11    -0.265049512241E+03    0.94144E-01   -0.13490E+00 18080   0.153E+01    0.475E+00
DAV:  12    -0.265101311847E+03   -0.51800E-01   -0.56433E-01 18304   0.110E+01    0.188E+00
DAV:  13    -0.265066223589E+03    0.35088E-01   -0.74167E-02 17984   0.384E+00    0.556E-01
DAV:  14    -0.265067937846E+03   -0.17143E-02   -0.21444E-02 18816   0.136E+00    0.337E-01
DAV:  15    -0.265068645916E+03   -0.70807E-03   -0.15858E-03 18616   0.534E-01    0.110E-01
DAV:  16    -0.265068738802E+03   -0.92886E-04   -0.49802E-04 18384   0.166E-01    0.360E-02
DAV:  17    -0.265068735997E+03    0.28044E-05   -0.37966E-05 10544   0.953E-02
   1 F= -.26506874E+03 E0= -.26506874E+03  d E =-.223318E-35  mag=     4.0000

VSO4, as DFT relaxed it:
Cmcm; a 5.209, b 7.980, c 6.546, α 90.0, β 90.0, γ 90.0
V 4a 0.000 0.000 0.000
S 4c 0.500 0.856 0.750
O 8g 0.267 0.033 0.250
O 8f 0.500 0.242 0.437
V has 6 O at 2.10–2.16 Å; S–O contacts of 1.45–1.51 Å.

The relaxation of VSO4 on the coarser k-mesh, printed by the script:
step   energy/eV  volume/Å³  force/(eV/Å)  pressure/GPa  cycles
   1   -115.4216    138.468         0.281        -0.032      19
   2  -115.44451    136.075        0.0227         0.015      13
   3  -115.44439    136.051        0.0029         0.026      12

VASP's OSZICAR for VSO4, on the final 5×5×4 k-mesh:
       N       E                     dE             d eps       ncg     rms          rms(c)
DAV:   1     0.184487784401E+04    0.18449E+04   -0.42591E+04  7120   0.188E+03
DAV:   2     0.166078961146E+03   -0.16788E+04   -0.15926E+04  9648   0.103E+03
DAV:   3    -0.133082082101E+03   -0.29916E+03   -0.28511E+03 11996   0.428E+02
DAV:   4    -0.156996411698E+03   -0.23914E+02   -0.23097E+02 12576   0.152E+02
DAV:   5    -0.158648665743E+03   -0.16523E+01   -0.15285E+01 12120   0.294E+01
DAV:   6    -0.158958337555E+03   -0.30967E+00   -0.28562E+00 12368   0.102E+01    0.266E+01
DAV:   7    -0.114534026788E+03    0.44424E+02   -0.44754E+01 11440   0.576E+01    0.188E+01
DAV:   8    -0.114575187689E+03   -0.41161E-01   -0.90971E+00 12384   0.265E+01    0.123E+01
DAV:   9    -0.115138493176E+03   -0.56331E+00   -0.25624E+00 12088   0.124E+01    0.610E+00
DAV:  10    -0.115305660127E+03   -0.16717E+00   -0.27540E-01 12032   0.584E+00    0.385E+00
DAV:  11    -0.115442966561E+03   -0.13731E+00   -0.17036E-01 11912   0.541E+00    0.895E-01
DAV:  12    -0.115443565873E+03   -0.59931E-03   -0.25000E-02 12208   0.245E+00    0.428E-01
DAV:  13    -0.115444463400E+03   -0.89753E-03   -0.90385E-03 12372   0.109E+00    0.258E-01
DAV:  14    -0.115444437899E+03    0.25500E-04   -0.13322E-03 12128   0.562E-01    0.133E-01
DAV:  15    -0.115444523330E+03   -0.85431E-04   -0.24135E-04 11264   0.145E-01    0.525E-02
DAV:  16    -0.115444559899E+03   -0.36569E-04   -0.61647E-05 11896   0.660E-02    0.180E-02
DAV:  17    -0.115444565802E+03   -0.59030E-05   -0.42738E-06  6260   0.441E-02    0.942E-03
DAV:  18    -0.115444564747E+03    0.10551E-05   -0.55075E-06  5552   0.301E-02
   1 F= -.11544456E+03 E0= -.11544456E+03  d E =-.133865E-47  mag=     6.0000

V2O5, as DFT relaxed it:
Pmmn (origin choice 1); a 3.535, b 11.566, c 4.216, α 90.0, β 90.0, γ 90.0
V 4e 0.000 0.148 0.889
O 2a 0.000 0.000 0.994
O 4e 0.000 0.147 0.514
O 4e 0.500 0.181 0.997
V has 5 O at 1.58–2.03 Å, not counting any longer bonds.

The relaxation of V2O5 on the coarser k-mesh, printed by the script:
step   energy/eV  volume/Å³  force/(eV/Å)  pressure/GPa  cycles
   1  -155.85503    175.729        0.9727        -3.795      15
   2  -155.86744    172.226        0.9131        -2.749      12
   3  -155.90783    172.541        0.1343        -0.494      11
   4  -155.90942    172.877        0.0607         0.058      11
   5  -155.90987    172.377        0.0052         0.057      11

VASP's OSZICAR for V2O5, on the final 7×6×2 k-mesh:
       N       E                     dE             d eps       ncg     rms          rms(c)
DAV:   1    -0.158301802885E+03   -0.15830E+03   -0.45096E+00  8788   0.593E+01    0.116E+01
DAV:   2    -0.159094813748E+03   -0.79301E+00   -0.78176E+00  9104   0.843E+01    0.172E+01
DAV:   3    -0.155965809293E+03    0.31290E+01   -0.21914E+00  8960   0.609E+01    0.176E+00
DAV:   4    -0.155945666369E+03    0.20143E-01   -0.49164E-01  8984   0.554E+00    0.154E+00
DAV:   5    -0.155911245875E+03    0.34420E-01   -0.35997E-02  9384   0.472E+00    0.422E-01
DAV:   6    -0.155918913621E+03   -0.76677E-02   -0.24301E-02  9376   0.315E+00    0.794E-01
DAV:   7    -0.155912244157E+03    0.66695E-02   -0.54821E-03  9216   0.226E+00    0.275E-01
DAV:   8    -0.155912257770E+03   -0.13613E-04   -0.10533E-03  9008   0.287E-01    0.192E-01
DAV:   9    -0.155912004250E+03    0.25352E-03   -0.26093E-04  8936   0.331E-01    0.113E-01
DAV:  10    -0.155911959337E+03    0.44913E-04   -0.56704E-05  8056   0.787E-02    0.891E-02
DAV:  11    -0.155911887143E+03    0.72194E-04   -0.10225E-04  8716   0.196E-01    0.266E-02
DAV:  12    -0.155911883760E+03    0.33833E-05   -0.13368E-05  5008   0.463E-02
   1 F= -.15591188E+03 E0= -.15591188E+03  d E =-.620287E-29

V7S12, as DFT relaxed it:
C2/m; a 5.519, b 9.560, c 12.056, α 90.0, β 98.8, γ 90.0
V 4i 0.084 0.000 0.251
V 8j 0.583 0.167 0.251
V 2a 0.000 0.000 0.000
S 4i 0.291 0.000 0.872
S 8j 0.791 0.167 0.872
S 4i 0.208 0.000 0.627
S 8j 0.710 0.166 0.627
V has 6 S at 2.34–2.39 Å.

The relaxation of V7S12 on the coarser k-mesh, printed by the script:
step   energy/eV  volume/Å³  force/(eV/Å)  pressure/GPa  cycles
   1   -226.1187    324.233        0.1434        -1.813      30
   2  -226.16027    317.775         0.143        -1.139      13
   3  -226.17647    313.095        0.0141         0.287      15
   4  -226.17774    314.342        0.0075         0.131      16

VASP's OSZICAR for V7S12, on the final 7×7×3 k-mesh:
       N       E                     dE             d eps       ncg     rms          rms(c)
DAV:   1     0.338300962802E+04    0.33830E+04   -0.75058E+04 21608   0.192E+03
DAV:   2     0.393330496218E+03   -0.29897E+04   -0.28609E+04 32648   0.123E+03
DAV:   3    -0.216855999374E+03   -0.61019E+03   -0.57256E+03 36232   0.692E+02
DAV:   4    -0.309840489976E+03   -0.92984E+02   -0.88540E+02 35640   0.319E+02
DAV:   5    -0.321804808188E+03   -0.11964E+02   -0.11603E+02 36664   0.973E+01
DAV:   6    -0.323685568340E+03   -0.18808E+01   -0.18232E+01 36320   0.239E+01    0.472E+01
DAV:   7    -0.225886776361E+03    0.97799E+02   -0.94484E+01 31736   0.116E+02    0.229E+01
DAV:   8    -0.228705950304E+03   -0.28192E+01   -0.49746E+01 34024   0.654E+01    0.240E+01
DAV:   9    -0.225565955133E+03    0.31400E+01   -0.74990E+00 33488   0.275E+01    0.165E+01
DAV:  10    -0.225840172662E+03   -0.27422E+00   -0.23892E+00 34576   0.163E+01    0.142E+01
DAV:  11    -0.226167100814E+03   -0.32693E+00   -0.35740E+00 35776   0.186E+01    0.599E+00
DAV:  12    -0.226134496168E+03    0.32605E-01   -0.11100E+00 34800   0.136E+01    0.413E+00
DAV:  13    -0.226180482313E+03   -0.45986E-01   -0.44494E-01 35080   0.811E+00    0.282E+00
DAV:  14    -0.226193378412E+03   -0.12896E-01   -0.48751E-01 34656   0.884E+00    0.150E+00
DAV:  15    -0.226183240790E+03    0.10138E-01   -0.11049E-01 34016   0.483E+00    0.735E-01
DAV:  16    -0.226186122898E+03   -0.28821E-02   -0.27046E-02 35736   0.137E+00    0.381E-01
DAV:  17    -0.226189296253E+03   -0.31734E-02   -0.84622E-03 34888   0.759E-01    0.359E-01
DAV:  18    -0.226191102719E+03   -0.18065E-02   -0.65988E-03 34872   0.917E-01    0.217E-01
DAV:  19    -0.226192620247E+03   -0.15175E-02   -0.32812E-03 35200   0.440E-01    0.184E-01
DAV:  20    -0.226193776397E+03   -0.11562E-02   -0.34401E-03 34280   0.449E-01    0.130E-01
DAV:  21    -0.226194429288E+03   -0.65289E-03   -0.19815E-03 36032   0.359E-01    0.100E-01
DAV:  22    -0.226194805216E+03   -0.37593E-03   -0.26044E-03 34296   0.428E-01    0.502E-02
DAV:  23    -0.226194975229E+03   -0.17001E-03   -0.60504E-04 34816   0.229E-01    0.340E-02
DAV:  24    -0.226194997122E+03   -0.21893E-04   -0.18040E-04 27880   0.993E-02    0.165E-02
DAV:  25    -0.226195008459E+03   -0.11337E-04   -0.74338E-05 23232   0.667E-02    0.126E-02
DAV:  26    -0.226195007472E+03    0.98673E-06   -0.19312E-05 17784   0.562E-02
   1 F= -.22619501E+03 E0= -.22617133E+03  d E =-.473496E-01  mag=     4.4327

VB4O7, as DFT relaxed it:
Cmcm; a 10.952, b 6.394, c 5.259, α 90.0, β 90.0, γ 90.0
V 4c 0.000 0.763 0.250
B 8g 0.117 0.311 0.250
B 8e 0.705 0.500 0.000
O 4c 0.000 0.577 0.750
O 8g 0.220 0.476 0.250
O 16h 0.870 0.183 0.473
V has 5 O at 2.07–2.17 Å; B has 4 O at 1.44–1.56 Å.

The relaxation of VB4O7 on the coarser k-mesh, printed by the script:
step   energy/eV  volume/Å³  force/(eV/Å)  pressure/GPa  cycles
   1   -230.8986    186.064        0.1892        -1.383      18
   2  -230.92878     184.26        0.0654        -0.029      10
   3  -230.92934    184.134        0.0199         0.013      12

VASP's OSZICAR for VB4O7, on the final 5×4×4 k-mesh:
       N       E                     dE             d eps       ncg     rms          rms(c)
DAV:   1     0.276109629222E+04    0.27611E+04   -0.67469E+04  8688   0.185E+03
DAV:   2     0.146493234134E+03   -0.26146E+04   -0.24611E+04 11136   0.102E+03
DAV:   3    -0.264208838821E+03   -0.41070E+03   -0.38960E+03 15040   0.384E+02
DAV:   4    -0.295359203975E+03   -0.31150E+02   -0.30314E+02 15912   0.138E+02
DAV:   5    -0.296966023247E+03   -0.16068E+01   -0.15120E+01 15288   0.230E+01
DAV:   6    -0.297195153438E+03   -0.22913E+00   -0.21747E+00 15672   0.725E+00    0.296E+01
DAV:   7    -0.230735341174E+03    0.66460E+02   -0.56616E+01 14712   0.456E+01    0.218E+01
DAV:   8    -0.230594542439E+03    0.14080E+00   -0.99284E+00 15184   0.200E+01    0.132E+01
DAV:   9    -0.230581694743E+03    0.12848E-01   -0.44950E+00 15672   0.136E+01    0.716E+00
DAV:  10    -0.230868733924E+03   -0.28704E+00   -0.13919E+00 15144   0.976E+00    0.306E+00
DAV:  11    -0.230926994497E+03   -0.58261E-01   -0.99128E-02 15152   0.301E+00    0.129E+00
DAV:  12    -0.230928265182E+03   -0.12707E-02   -0.12554E-01 15288   0.359E+00    0.431E-01
DAV:  13    -0.230929560322E+03   -0.12951E-02   -0.66848E-03 14632   0.673E-01    0.218E-01
DAV:  14    -0.230929796569E+03   -0.23625E-03   -0.14664E-03 15608   0.384E-01    0.111E-01
DAV:  15    -0.230929911646E+03   -0.11508E-03   -0.60149E-04 15160   0.195E-01    0.643E-02
DAV:  16    -0.230929998060E+03   -0.86414E-04   -0.24790E-04 14416   0.155E-01    0.288E-02
DAV:  17    -0.230929983842E+03    0.14217E-04   -0.27605E-05  8200   0.495E-02    0.170E-02
DAV:  18    -0.230929981764E+03    0.20780E-05   -0.14556E-05  7696   0.393E-02
   1 F= -.23092998E+03 E0= -.23092998E+03  d E =-.848219E-42  mag=     6.0008

V3BO6, as DFT relaxed it:
Pnma; a 9.902, b 8.552, c 4.435, α 90.0, β 90.0, γ 90.0
V 4c 0.100 0.750 0.479
V 8d 0.123 0.067 0.991
B 4c 0.216 0.250 0.418
O 8d 0.034 0.588 0.239
O 4c 0.078 0.250 0.278
O 8d 0.216 0.889 0.774
O 4c 0.217 0.250 0.742
V has 6 O at 1.87–2.13 Å; B has 4 O at 1.44–1.51 Å; V–V contacts of 2.69 Å.

The relaxation of V3BO6 on the coarser k-mesh, printed by the script:
step   energy/eV  volume/Å³  force/(eV/Å)  pressure/GPa  cycles
   1  -465.87904    382.575        0.5651        -4.164      27
   2  -466.14387    378.098        0.2399        -1.789      15
   3  -466.17327    374.923        0.0597         0.547      13
   4  -466.17958    375.552         0.016         0.071      14

VASP's OSZICAR for V3BO6, on the final 5×3×3 k-mesh:
       N       E                     dE             d eps       ncg     rms          rms(c)
DAV:   1     0.944431702565E+04    0.94443E+04   -0.14348E+05 10888   0.231E+03
DAV:   2     0.162446280355E+04   -0.78199E+04   -0.75038E+04 13584   0.136E+03
DAV:   3    -0.198221323593E+03   -0.18227E+04   -0.16893E+04 18552   0.836E+02
DAV:   4    -0.604722864984E+03   -0.40650E+03   -0.38134E+03 18800   0.468E+02
DAV:   5    -0.667381970942E+03   -0.62659E+02   -0.59673E+02 18536   0.204E+02
DAV:   6    -0.678272738656E+03   -0.10891E+02   -0.10310E+02 18976   0.563E+01    0.627E+01
DAV:   7    -0.470112506442E+03    0.20816E+03   -0.15229E+02 17464   0.100E+02    0.367E+01
DAV:   8    -0.462720809561E+03    0.73917E+01   -0.14432E+02 18032   0.750E+01    0.427E+01
DAV:   9    -0.459905129644E+03    0.28157E+01   -0.26531E+01 18080   0.384E+01    0.308E+01
DAV:  10    -0.461163254822E+03   -0.12581E+01   -0.67758E+00 18280   0.163E+01    0.321E+01
DAV:  11    -0.465390950144E+03   -0.42277E+01   -0.56317E+00 18592   0.176E+01    0.350E+01
DAV:  12    -0.465487612410E+03   -0.96662E-01   -0.45467E+00 18384   0.220E+01    0.400E+01
DAV:  13    -0.473808465197E+03   -0.83209E+01   -0.12773E+01 18336   0.324E+01    0.519E+01
DAV:  14    -0.469853647143E+03    0.39548E+01   -0.28650E+00 18056   0.220E+01    0.486E+01
DAV:  15    -0.477871575031E+03   -0.80179E+01   -0.43707E+00 18976   0.225E+01    0.537E+01
DAV:  16    -0.475395239756E+03    0.24763E+01   -0.74031E-01 18360   0.939E+00    0.526E+01
DAV:  17    -0.472226802521E+03    0.31684E+01   -0.99174E-01 18544   0.105E+01    0.481E+01
DAV:  18    -0.471336032278E+03    0.89077E+00   -0.34627E-01 18904   0.540E+00    0.453E+01
DAV:  19    -0.471061889088E+03    0.27414E+00   -0.14754E-01 18416   0.338E+00    0.431E+01
DAV:  20    -0.471013598751E+03    0.48290E-01   -0.23487E-02 18946   0.117E+00    0.427E+01
DAV:  21    -0.470936945405E+03    0.76653E-01   -0.62450E-03 18624   0.548E-01    0.424E+01
DAV:  22    -0.470953141269E+03   -0.16196E-01   -0.46866E-03 17108   0.903E-01    0.429E+01
DAV:  23    -0.470838899101E+03    0.11424E+00   -0.15698E-02 17808   0.173E+00    0.419E+01
DAV:  24    -0.469724578606E+03    0.11143E+01   -0.11378E+00 17688   0.125E+01    0.341E+01
DAV:  25    -0.468998268355E+03    0.72631E+00   -0.63053E-01 19008   0.727E+00    0.295E+01
DAV:  26    -0.468666047988E+03    0.33222E+00   -0.11513E-01 18776   0.356E+00    0.274E+01
DAV:  27    -0.468163545725E+03    0.50250E+00   -0.27552E-01 18328   0.531E+00    0.237E+01
DAV:  28    -0.468060737996E+03    0.10281E+00   -0.36367E-02 18888   0.169E+00    0.232E+01
DAV:  29    -0.467640077840E+03    0.42066E+00   -0.27870E-01 18080   0.563E+00    0.195E+01
DAV:  30    -0.467079456375E+03    0.56062E+00   -0.54847E-01 18520   0.752E+00    0.144E+01
DAV:  31    -0.466895161893E+03    0.18429E+00   -0.10865E-01 18984   0.288E+00    0.128E+01
DAV:  32    -0.466650398000E+03    0.24476E+00   -0.12630E-01 18688   0.374E+00    0.104E+01
DAV:  33    -0.466413827496E+03    0.23657E+00   -0.23598E-01 18520   0.458E+00    0.749E+00
DAV:  34    -0.466298445344E+03    0.11538E+00   -0.12246E-01 18776   0.337E+00    0.529E+00
DAV:  35    -0.466234026718E+03    0.64419E-01   -0.65260E-02 18680   0.234E+00    0.375E+00
DAV:  36    -0.466204609030E+03    0.29418E-01   -0.35744E-02 18800   0.159E+00    0.261E+00
DAV:  37    -0.466189098341E+03    0.15511E-01   -0.26809E-02 18504   0.137E+00    0.146E+00
DAV:  38    -0.466182697273E+03    0.64011E-02   -0.13129E-02 18736   0.956E-01    0.101E+00
DAV:  39    -0.466181707386E+03    0.98989E-03   -0.39198E-03 18238   0.631E-01    0.761E-01
DAV:  40    -0.466181451748E+03    0.25564E-03   -0.87222E-04 17952   0.204E-01    0.730E-01
DAV:  41    -0.466180191589E+03    0.12602E-02   -0.13920E-03 17726   0.354E-01    0.501E-01
DAV:  42    -0.466179432424E+03    0.75916E-03   -0.22786E-03 18480   0.417E-01    0.184E-01
DAV:  43    -0.466179314646E+03    0.11778E-03   -0.49994E-04 17720   0.191E-01    0.703E-02
DAV:  44    -0.466179295222E+03    0.19425E-04   -0.72908E-05 11488   0.710E-02    0.495E-02
DAV:  45    -0.466179280027E+03    0.15195E-04   -0.10321E-04 12432   0.967E-02    0.283E-02
DAV:  46    -0.466179286668E+03   -0.66408E-05   -0.31660E-05  8920   0.663E-02
   1 F= -.46617929E+03 E0= -.46617927E+03  d E =-.290134E-04  mag=    24.0008

V3O5, as DFT relaxed it:
C2/c; a 10.005, b 4.962, c 6.983, α 90.0, β 112.2, γ 90.0
V 8f 0.870 0.505 0.280
V 4a 0.000 0.000 0.500
O 8f 0.693 0.649 0.662
O 8f 0.581 0.159 0.444
O 4e 0.000 0.805 0.750
V has 6 O at 1.82–2.13 Å; V–V contacts of 2.78 Å.

The relaxation of V3O5 on the coarser k-mesh, printed by the script:
step   energy/eV  volume/Å³  force/(eV/Å)  pressure/GPa  cycles
   1  -196.16602    162.913           0.2        -3.065      30
   2  -196.23261    160.687        0.1231        -0.276      20
   3  -196.24197    160.176        0.0721         0.769      18
   4  -196.24401    160.534        0.0079         0.086      15

VASP's OSZICAR for V3O5, on the final 8×7×5 k-mesh:
       N       E                     dE             d eps       ncg     rms          rms(c)
DAV:   1     0.407905786212E+04    0.40791E+04   -0.64986E+04 59256   0.236E+03
DAV:   2     0.617989255197E+03   -0.34611E+04   -0.33431E+04 73304   0.135E+03
DAV:   3    -0.124239617329E+03   -0.74223E+03   -0.69279E+03 97372   0.789E+02
DAV:   4    -0.276671168786E+03   -0.15243E+03   -0.14265E+03 99804   0.394E+02
DAV:   5    -0.298396133343E+03   -0.21725E+02   -0.20942E+02 97992   0.151E+02
DAV:   6    -0.301944492460E+03   -0.35484E+01   -0.33780E+01 98592   0.412E+01    0.460E+01
DAV:   7    -0.200708601786E+03    0.10124E+03   -0.72445E+01 88728   0.109E+02    0.256E+01
DAV:   8    -0.195853216558E+03    0.48554E+01   -0.10636E+02 94272   0.101E+02    0.260E+01
DAV:   9    -0.195523391226E+03    0.32983E+00   -0.14241E+01 94342   0.478E+01    0.209E+01
DAV:  10    -0.195437327668E+03    0.86064E-01   -0.24412E+00 99584   0.147E+01    0.188E+01
DAV:  11    -0.195980833586E+03   -0.54351E+00   -0.36060E+00 93184   0.192E+01    0.922E+00
DAV:  12    -0.196422504944E+03   -0.44167E+00   -0.75041E-01 97680   0.104E+01    0.695E+00
DAV:  13    -0.196207553552E+03    0.21495E+00   -0.12860E+00 93096   0.168E+01    0.167E+00
DAV:  14    -0.196238720027E+03   -0.31166E-01   -0.18368E-01 98344   0.370E+00    0.127E+00
DAV:  15    -0.196253342363E+03   -0.14622E-01   -0.87299E-02 97704   0.293E+00    0.684E-01
DAV:  16    -0.196257390109E+03   -0.40477E-02   -0.27397E-02100584   0.170E+00    0.351E-01
DAV:  17    -0.196259370631E+03   -0.19805E-02   -0.10680E-02 94392   0.119E+00    0.278E-01
DAV:  18    -0.196259935215E+03   -0.56458E-03   -0.57933E-03 99184   0.864E-01    0.179E-01
DAV:  19    -0.196260408045E+03   -0.47283E-03   -0.22653E-03 98368   0.412E-01    0.159E-01
DAV:  20    -0.196260523074E+03   -0.11503E-03   -0.12418E-03101096   0.308E-01    0.706E-02
DAV:  21    -0.196260613001E+03   -0.89927E-04   -0.47710E-04 92552   0.152E-01    0.452E-02
DAV:  22    -0.196260648735E+03   -0.35734E-04   -0.22041E-04 64328   0.115E-01    0.300E-02
DAV:  23    -0.196260657012E+03   -0.82770E-05   -0.92293E-05 48176   0.850E-02    0.168E-02
DAV:  24    -0.196260671152E+03   -0.14140E-04   -0.64439E-05 60416   0.581E-02    0.932E-03
DAV:  25    -0.196260674236E+03   -0.30841E-05   -0.24445E-05 47376   0.588E-02
   1 F= -.19626067E+03 E0= -.19624280E+03  d E =-.357445E-01  mag=    10.0010

VO2, as DFT relaxed it:
P21/c; a 5.331, b 4.529, c 5.335, α 90.0, β 115.8, γ 90.0
V 4e 0.253 0.007 0.268
O 4e 0.100 0.196 0.902
O 4e 0.397 0.703 0.104
V has 6 O at 1.87–1.96 Å; V–V contacts of 2.72 Å.

The relaxation of VO2 on the coarser k-mesh, printed by the script:
step   energy/eV  volume/Å³  force/(eV/Å)  pressure/GPa  cycles
   1  -141.50006    116.765        0.5261        -1.841      26
   2  -141.63661    116.059        0.2865         0.001      13
   3  -141.64486    115.995        0.1372         0.075      13
   4  -141.65021    115.959        0.0434          0.09      12
   5  -141.65089    115.932        0.0232         0.096      13
   6  -141.65141    115.941         0.016         0.008      12

VASP's OSZICAR for VO2, on the final 7×7×7 k-mesh:
       N       E                     dE             d eps       ncg     rms          rms(c)
DAV:   1     0.283031969325E+04    0.28303E+04   -0.48952E+04 30712   0.228E+03
DAV:   2     0.365898853205E+03   -0.24644E+04   -0.23833E+04 37128   0.127E+03
DAV:   3    -0.126521739266E+03   -0.49242E+03   -0.45698E+03 50872   0.650E+02
DAV:   4    -0.215237140279E+03   -0.88715E+02   -0.82916E+02 50808   0.290E+02
DAV:   5    -0.226742542553E+03   -0.11505E+02   -0.11186E+02 51840   0.103E+02
DAV:   6    -0.228256777807E+03   -0.15142E+01   -0.14654E+01 51128   0.336E+01    0.431E+01
DAV:   7    -0.148733867822E+03    0.79523E+02   -0.42791E+01 47208   0.107E+02    0.244E+01
DAV:   8    -0.147042733401E+03    0.16911E+01   -0.86691E+01 50304   0.125E+02    0.311E+01
DAV:   9    -0.141998050807E+03    0.50447E+01   -0.21747E+01 50366   0.933E+01    0.184E+01
DAV:  10    -0.142510828974E+03   -0.51278E+00   -0.76710E+00 49824   0.404E+01    0.200E+01
DAV:  11    -0.145538746998E+03   -0.30279E+01   -0.10158E+01 49624   0.294E+01    0.152E+01
DAV:  12    -0.142682031189E+03    0.28567E+01   -0.80774E+00 47976   0.570E+01    0.118E+01
DAV:  13    -0.142230926256E+03    0.45110E+00   -0.37874E+00 48832   0.175E+01    0.594E+00
DAV:  14    -0.141920296406E+03    0.31063E+00   -0.58741E-01 49616   0.130E+01    0.405E+00
DAV:  15    -0.141807500455E+03    0.11280E+00   -0.56816E-02 52680   0.466E+00    0.301E+00
DAV:  16    -0.141729211611E+03    0.78289E-01   -0.35521E-02 51000   0.370E+00    0.201E+00
DAV:  17    -0.141680612395E+03    0.48599E-01   -0.36632E-02 49680   0.405E+00    0.104E+00
DAV:  18    -0.141668836086E+03    0.11776E-01   -0.18237E-02 50976   0.245E+00    0.495E-01
DAV:  19    -0.141667355898E+03    0.14802E-02   -0.42882E-03 51749   0.122E+00    0.228E-01
DAV:  20    -0.141667586236E+03   -0.23034E-03   -0.75585E-04 52192   0.405E-01    0.192E-01
DAV:  21    -0.141667348270E+03    0.23797E-03   -0.53704E-04 48253   0.477E-01    0.428E-02
DAV:  22    -0.141667351299E+03   -0.30290E-05   -0.13624E-04 47760   0.165E-01    0.304E-02
DAV:  23    -0.141667346991E+03    0.43088E-05   -0.16947E-05 28416   0.611E-02    0.261E-02
DAV:  24    -0.141667347468E+03   -0.47715E-06   -0.35109E-06 23560   0.373E-02
   1 F= -.14166735E+03 E0= -.14165506E+03  d E =-.245757E-01  mag=     4.0002

VS4, as DFT relaxed it:
C2/c; a 12.693, b 10.419, c 6.785, α 90.0, β 112.2, γ 90.0
V 8f 0.135 0.751 0.885
S 8f 0.253 0.433 0.453
S 8f 0.724 0.697 0.750
S 8f 0.012 0.345 0.028
S 8f 0.032 0.847 0.547
V has 8 S at 2.37–2.54 Å; V–V contacts of 2.74 Å; S–S contacts of 2.02–2.03 Å.

The relaxation of VS4 on the coarser k-mesh, printed by the script:
step   energy/eV  volume/Å³  force/(eV/Å)  pressure/GPa  cycles
   1  -200.95748    467.033         0.202        -0.686      12
   2  -201.02865    457.738        0.2002        -0.586      12
   3  -201.12324    442.368        0.1991        -0.321      11
   4  -201.18863    428.661        0.1473        -0.108      11
   5  -201.21206    414.248        0.0626         0.277      11
   6   -201.2131    415.923        0.0257         0.063      11
   7  -201.21429    416.178        0.0125         0.049      10
   8  -201.21404    415.424        0.0097         0.118      11

VASP's OSZICAR for VS4, on the final 4×3×3 k-mesh:
       N       E                     dE             d eps       ncg     rms          rms(c)
DAV:   1    -0.201208027027E+03   -0.20121E+03   -0.43303E+00  4456   0.103E+01    0.308E+00
DAV:   2    -0.201221488780E+03   -0.13462E-01   -0.18965E-01  5344   0.498E+00    0.250E+00
DAV:   3    -0.201229084168E+03   -0.75954E-02   -0.78984E-02  5176   0.489E+00    0.186E+00
DAV:   4    -0.201216521632E+03    0.12563E-01   -0.39087E-02  5248   0.270E+00    0.337E-01
DAV:   5    -0.201216303033E+03    0.21860E-03   -0.54625E-03  4792   0.466E-01    0.124E-01
DAV:   6    -0.201216339748E+03   -0.36715E-04   -0.66292E-04  5008   0.243E-01    0.825E-02
DAV:   7    -0.201216329885E+03    0.98623E-05   -0.51201E-05  3744   0.625E-02    0.200E-02
DAV:   8    -0.201216340353E+03   -0.10467E-04   -0.98418E-06  2656   0.394E-02    0.641E-03
DAV:   9    -0.201216340257E+03    0.95981E-07   -0.62038E-06  2360   0.395E-02
   1 F= -.20121634E+03 E0= -.20121634E+03  d E =-.163367E-16

B2O3, as DFT relaxed it:
Cmc21; a 7.787, b 4.596, c 4.124, α 90.0, β 90.0, γ 90.0
B 8b 0.664 0.339 0.432
O 4a 0.000 0.750 0.502
O 8b 0.293 0.631 0.580
B has 4 O at 1.38–1.51 Å.

The relaxation of B2O3 on the coarser k-mesh, printed by the script:
step  energy/eV  volume/Å³  force/(eV/Å)  pressure/GPa  cycles
   1  -89.48263      74.31        0.0625        -0.774       8
   2  -89.48444     73.675        0.0292        -0.031       9
   3  -89.48498     73.806        0.0028         0.015       9

VASP's OSZICAR for B2O3, on the final 6×6×6 k-mesh:
       N       E                     dE             d eps       ncg     rms          rms(c)
DAV:   1    -0.894939209267E+02   -0.89494E+02   -0.18401E+00  5272   0.190E+01    0.110E+00
DAV:   2    -0.894844545689E+02    0.94664E-02   -0.88854E-02  6264   0.454E+00    0.586E-01
DAV:   3    -0.894848408210E+02   -0.38625E-03   -0.20104E-02  6680   0.136E+00    0.250E-01
DAV:   4    -0.894852429995E+02   -0.40218E-03   -0.37626E-03  6752   0.135E+00    0.137E-01
DAV:   5    -0.894849181145E+02    0.32489E-03   -0.10006E-03  6608   0.659E-01    0.170E-02
DAV:   6    -0.894849621274E+02   -0.44013E-04   -0.33806E-04  6504   0.132E-01    0.256E-02
DAV:   7    -0.894849565060E+02    0.56214E-05   -0.17008E-05  6088   0.830E-02    0.844E-03
DAV:   8    -0.894849565927E+02   -0.86696E-07   -0.44183E-06  3600   0.267E-02
   1 F= -.89484957E+02 E0= -.89484957E+02  d E =-.510757E-11

Further known sources of error: the choice of spin order or orbital filling.
